# The study of a defect in HSE06 for S2: Ga2Sb5F21

Its self-consistent runs, the preliminary ones and those for corrections included. Energies and band edges depend on the cutoff and k-points, and different programs and functionals share no zero. A gap that is reported also takes in k-points off these meshes
| Program | Functional | Cutoff (eV) | Cell | Å³/atom | k-points | Energy (eV) | Band edges on its mesh (eV) | Pressure (GPa) | Largest force (eV/Å) |
| --- | --- | --- | --- | --- | --- | --- | --- | --- | --- |
| Our DFT code | r2scan+rvv10 | 500 | Ga2Sb5F21 | 14.292 | 16 | −57072.74081 | 3.2981 8.3968 | −0.672 | 0.1641 |
| Our DFT code | r2scan+rvv10 | 500 | Ga2Sb5F21 | 14.174 | 16 | −57072.75005 | 3.4002 8.5298 | 0.008 | 0.0088 |
| Our DFT code | r2scan+rvv10 | 500 | Ga2Sb5F21 | 14.174 | 50 | −57072.75007 | 3.4261 8.5298 | 0.008 | 0.0088 |
| Our DFT code | r2scan (the frozen core as stored) | 500 | Ga2Sb5F21 | 14.174 | 19 | −57092.11045 | 3.4314 8.5720 | 1.056 | 0.0370 |
| Our DFT code | r2scan (the frozen core as stored) | 500 | Ga2Sb5F21 | 14.174 | 50 | −57092.11045 | 3.4314 8.5720 | 1.056 | 0.0370 |
| Our DFT code | r2scan (the frozen core as stored) | 500 | Ga2Sb5F21 | 14.174 | 50 | −57092.11045 | 3.4314 8.5720 |  |  |
| Our DFT code | hse06 (the frozen core as stored) | 500 | Ga2Sb5F21 | 14.174 | 10 | −56989.43956 | 2.8656 8.9384 |  |  |
| Our DFT code | r2scan (the frozen core as stored) | 500 | Ga2Sb5F21 | 14.174 | 28 | −57092.11043 | 3.4334 8.5337 | 1.056 | 0.0370 |
| VASP | r2scan | 420 | Ga2Sb5F21 | 14.174 | 28 | −288.86694 |  | −4.475 | 0.2546 |
| VASP | r2scan+rvv10 | 420 | Ga2Sb5F21 | 14.174 | 28 | −281.93308 |  | −5.448 | 0.2647 |
| Our DFT code | r2scan | 500 | Ga2Sb5F21 | 14.174 | 19 | −57092.11070 | 3.4332 8.5730 | 1.066 | 0.0398 |
| Our DFT code | r2scan | 500 | Ga2Sb5F21 | 14.174 | 50 | −57092.11070 | 3.4332 8.5730 | 1.066 | 0.0398 |
| Our DFT code | r2scan | 500 | Ga2Sb5F21 | 14.174 | 19 | −57092.11070 | 3.4332 8.5730 |  |  |

Its other runs
| Program | Run | Functional | Cutoff or basis | Atoms | k-mesh | Charge | Energy (eV) | Levels round the gap (eV) |
| --- | --- | --- | --- | --- | --- | --- | --- | --- |
| VASP | supercell | pbesol | 300 eV | 84 | one point |  | −412.18441 | 0.831 0.867 5.309 5.597 |
| VASP | supercell | pbesol | 300 eV | 83 | one point | +1 | −410.33087 | 0.819 0.882 5.178 5.320 |
| VASP | supercell | pbesol | 300 eV | 83 | one point | +1 | −409.91387 | 0.773 0.864 5.072 5.373 |
| VASP | supercell | pbesol | 300 eV | 83 | one point | +1 | −409.11666 | 0.802 0.846 4.958 5.300 |
| VASP | supercell | pbesol | 300 eV | 83 | one point | -1 | −402.07532 | 0.931 2.939 5.154 5.328 |
| VASP | supercell | pbesol | 300 eV | 83 | one point |  | −405.20873 | 0.868 5.074 5.282 5.359; 0.808 0.880 5.143 5.345 |
| VASP | supercell | pbesol | 300 eV | 83 | one point |  | −405.84121 | 0.815 3.462 5.240 5.447; 0.779 0.821 4.595 5.259 |
| VASP | supercell | pbesol | 300 eV | 83 | one point |  | −405.21015 | 0.870 5.059 5.282 5.349; 0.807 0.881 5.131 5.339 |
| VASP | supercell | r2scan+rvv10 | 420 eV | 84 | one point |  | −845.87088 | 0.572 0.594 5.760 5.958 |
| VASP | supercell | r2scan+rvv10 | 420 eV | 83 | one point | +1 | −842.45862 | 0.538 0.609 5.504 5.668 |
| VASP | supercell | r2scan+rvv10 | 420 eV | 83 | one point | -1 | −834.39103 | 0.719 2.704 5.443 5.652 |
| VASP | supercell | r2scan+rvv10 | 420 eV | 83 | one point |  | −838.30590 | 0.553 3.083 5.705 5.786; 0.527 0.561 4.838 5.736 |
| VASP | supercell | pbesol | 300 eV | 84 | one point |  | −412.17830 | 0.841 0.876 5.305 5.588 |
| VASP | supercell | hse06 | 420 eV | 83 | one point | +1 | −505.13658 | −0.076 0.006 5.828 6.015 |
| VASP | supercell | hse06 | 420 eV | 84 | one point |  | −508.72199 | −0.040 −0.020 6.099 6.295 |
| VASP | supercell | hse06 | 420 eV | 83 | one point |  | −500.99096 | −0.056 2.667 6.051 6.127; −0.084 −0.047 5.136 6.081 |
| VASP | supercell | hse06 | 420 eV | 83 | one point | -1 | −497.01982 | 0.103 2.372 5.737 5.978 |
